# Searches of neighbouring compositions: LuTa3SeBr22

DFT here is VASP in r²SCAN+rVV10. “The potential” is a learned interatomic potential.

LuTaSeBr12, as DFT relaxed it:
P1; a 6.620, b 7.258, c 9.804, α 96.3, β 90.1, γ 90.4
Lu 0.002 0.158 0.930
Ta 0.998 0.511 0.278
Se 0.500 0.966 0.730
Br 0.838 0.808 0.331
Br 0.162 0.173 0.188
Br 0.179 0.821 0.836
Br 0.821 0.162 0.672
Br 0.351 0.986 0.511
Br 0.152 0.483 0.499
Br 0.667 0.976 0.998
Br 0.847 0.496 0.020
Br 0.653 0.672 0.671
Br 0.331 0.314 0.827
Br 0.304 0.643 0.182
Br 0.694 0.331 0.328
Lu has 6 Br at 2.69–2.80 Å; Ta has 6 Br at 2.41–2.75 Å; Se has 6 Br at 2.38–2.84 Å.

The relaxation of LuTaSeBr12 on the coarser k-mesh, printed by the script:
step   energy/eV  volume/Å³  force/(eV/Å)  pressure/GPa  cycles
   1  -274.16448    458.052        0.2986         0.906       9
   2  -274.17366    467.273        0.2953         0.624      12
   3  -274.19915    468.262        0.0381         0.009      14
   4  -274.19941    468.221        0.0051         0.012      13

VASP's OSZICAR for LuTaSeBr12, on the final 4×3×3 k-mesh:
       N       E                     dE             d eps       ncg     rms          rms(c)
DAV:   1    -0.274362903323E+03   -0.27436E+03   -0.29690E+00  3304   0.855E+00    0.419E+01
DAV:   2    -0.274201557922E+03    0.16135E+00   -0.36918E-01  4008   0.279E+00    0.251E+01
DAV:   3    -0.274270837223E+03   -0.69279E-01   -0.14003E-01  3660   0.197E+00    0.491E+00
DAV:   4    -0.274195828699E+03    0.75009E-01   -0.71300E-02  3648   0.119E+00    0.562E-01
DAV:   5    -0.274199551953E+03   -0.37233E-02   -0.16313E-02  3696   0.420E-01    0.449E-01
DAV:   6    -0.274199527389E+03    0.24563E-04   -0.18883E-03  4296   0.149E-01    0.173E-01
DAV:   7    -0.274199531224E+03   -0.38349E-05   -0.16617E-04  4252   0.503E-02    0.104E-01
DAV:   8    -0.274199545415E+03   -0.14191E-04   -0.33813E-05  3776   0.229E-02    0.351E-02
DAV:   9    -0.274199545858E+03   -0.44341E-06   -0.52785E-06  2400   0.105E-02
   1 F= -.27419955E+03 E0= -.27419955E+03  d E =-.264741E-36

LuTa2SeBr17, as DFT relaxed it:
P1; a 6.583, b 10.412, c 11.251, α 111.8, β 90.2, γ 102.7
Lu 0.200 0.676 0.948
Ta 0.891 0.308 0.657
Ta 0.212 0.682 0.318
Se 0.334 0.066 0.079
Br 0.085 0.837 0.507
Br 0.552 0.848 0.344
Br 0.337 0.537 0.412
Br 0.807 0.488 0.885
Br 0.534 0.169 0.622
Br 0.810 0.479 0.570
Br 0.282 0.483 0.724
Br 0.017 0.170 0.459
Br 0.011 0.182 0.782
Br 0.862 0.519 0.239
Br 0.323 0.530 0.087
Br 0.071 0.828 0.183
Br 0.528 0.181 0.959
Br 0.581 0.853 0.006
Br 0.060 0.188 0.127
Br 0.537 0.194 0.282
Br 0.081 0.850 0.850
Lu has 6 Br at 2.68–2.79 Å; Ta has 6 Br at 2.40–2.80 Å; Se has 3 Br at 2.33–2.39 Å.

The relaxation of LuTa2SeBr17 on the coarser k-mesh, printed by the script:
step   energy/eV  volume/Å³  force/(eV/Å)  pressure/GPa  cycles
   1  -396.20399    677.854         0.403         0.857       9
   2  -396.22007      691.5        0.3958         0.597      13
   3  -396.25083    694.982        0.0636         0.029      11
   4  -396.25141     695.45         0.011         0.015      12

VASP's OSZICAR for LuTa2SeBr17, on the final 4×3×3 k-mesh:
       N       E                     dE             d eps       ncg     rms          rms(c)
DAV:   1    -0.396343849464E+03   -0.39634E+03   -0.44807E+00  4662   0.101E+01    0.577E+01
DAV:   2    -0.396279597529E+03    0.64252E-01   -0.26691E-01  6352   0.341E+00    0.350E+01
DAV:   3    -0.396317313054E+03   -0.37716E-01   -0.12272E-01  4958   0.148E+00    0.432E+00
DAV:   4    -0.396281010085E+03    0.36303E-01   -0.35456E-02  5088   0.836E-01    0.759E-01
DAV:   5    -0.396282077314E+03   -0.10672E-02   -0.13294E-02  6074   0.505E-01    0.210E-01
DAV:   6    -0.396282222571E+03   -0.14526E-03   -0.18680E-03  5200   0.119E-01    0.768E-02
DAV:   7    -0.396282204558E+03    0.18013E-04   -0.10402E-04  6168   0.524E-02    0.480E-02
DAV:   8    -0.396282205660E+03   -0.11015E-05   -0.38272E-05  4720   0.176E-02
   1 F= -.39628221E+03 E0= -.39628221E+03  d E =-.255234E-31

Lu2Ta2SeBr20, as DFT relaxed it:
P1; a 6.682, b 7.691, c 16.696, α 90.5, β 100.2, γ 107.0
Lu 0.588 0.890 0.549
Lu 0.988 0.729 0.439
Ta 0.780 0.401 0.231
Ta 0.784 0.209 0.761
Se 0.560 0.652 0.020
Br 0.491 0.880 0.701
Br 0.499 0.338 0.698
Br 0.058 0.263 0.286
Br 0.076 0.727 0.286
Br 0.697 0.913 0.397
Br 0.874 0.702 0.590
Br 0.284 0.561 0.501
Br 0.880 0.214 0.607
Br 0.639 0.658 0.889
Br 0.885 0.938 0.071
Br 0.301 0.807 0.009
Br 0.887 0.441 0.099
Br 0.532 0.595 0.200
Br 0.665 0.166 0.888
Br 0.035 0.029 0.791
Br 0.291 0.339 0.993
Br 0.689 0.403 0.382
Br 0.497 0.120 0.197
Br 0.289 0.056 0.485
Br 0.051 0.502 0.792
Lu has 6 Br at 2.71–2.75 Å; Ta has 6 Br at 2.40–2.75 Å; Se has 4 Br at 2.34–2.61 Å.

The relaxation of Lu2Ta2SeBr20 on the coarser k-mesh, printed by the script:
step   energy/eV  volume/Å³  force/(eV/Å)  pressure/GPa  cycles
   1  -480.87598    789.107        0.3794         0.787      12
   2  -480.88917    804.994        0.3728         0.525      12
   3  -480.92408    805.184        0.0578         0.019      12
   4  -480.92463    805.688        0.0124         0.017      13

VASP's OSZICAR for Lu2Ta2SeBr20, on the final 4×3×2 k-mesh:
       N       E                     dE             d eps       ncg     rms          rms(c)
DAV:   1    -0.481158575085E+03   -0.48116E+03   -0.52984E+00  4942   0.124E+01    0.558E+01
DAV:   2    -0.480983436028E+03    0.17514E+00   -0.60991E-01  5840   0.496E+00    0.328E+01
DAV:   3    -0.481064686452E+03   -0.81250E-01   -0.23474E-01  5371   0.356E+00    0.532E+00
DAV:   4    -0.480981460979E+03    0.83225E-01   -0.10218E-01  4592   0.141E+00    0.839E-01
DAV:   5    -0.480984552983E+03   -0.30920E-02   -0.29020E-02  5488   0.992E-01    0.572E-01
DAV:   6    -0.480984732392E+03   -0.17941E-03   -0.54704E-03  5848   0.542E-01    0.108E-01
DAV:   7    -0.480984791996E+03   -0.59604E-04   -0.89442E-04  5552   0.252E-01    0.431E-02
DAV:   8    -0.480984830644E+03   -0.38648E-04   -0.31603E-04  5232   0.131E-01    0.340E-02
DAV:   9    -0.480984842525E+03   -0.11881E-04   -0.82014E-05  3016   0.139E-01    0.677E-03
DAV:  10    -0.480984844058E+03   -0.15335E-05   -0.60953E-05  2768   0.212E-02
   1 F= -.48098484E+03 E0= -.48098484E+03  d E =-.901423E-52

LuTa3Se2Br26, as DFT relaxed it:
P1; a 9.560, b 9.607, c 13.155, α 88.6, β 69.0, γ 73.6
Lu 0.297 0.116 0.840
Ta 0.736 0.264 0.397
Ta 0.655 0.727 0.180
Ta 0.146 0.885 0.715
Se 0.416 0.352 0.974
Se 0.896 0.520 0.524
Br 0.494 0.916 0.335
Br 0.599 0.063 0.801
Br 0.218 0.162 0.055
Br 0.252 0.396 0.806
Br 0.205 0.547 0.082
Br 0.347 0.037 0.625
Br 0.541 0.257 0.096
Br 0.838 0.512 0.058
Br 0.888 0.802 0.178
Br 0.723 0.729 0.641
Br 0.725 0.547 0.361
Br 0.022 0.247 0.372
Br 0.818 0.201 0.203
Br 0.765 0.017 0.447
Br 0.443 0.611 0.232
Br 0.008 0.991 0.598
Br 0.589 0.866 0.042
Br 0.991 0.123 0.854
Br 0.593 0.485 0.880
Br 0.302 0.821 0.849
Br 0.087 0.626 0.411
Br 0.026 0.412 0.640
Br 0.457 0.326 0.430
Br 0.963 0.761 0.824
Br 0.328 0.678 0.592
Br 0.668 0.357 0.597
Lu has 6 Br at 2.65–2.84 Å; Ta has 5 or 6 Br at 2.38–2.72 Å; Se has 3 Br at 2.35–2.38 Å.

The relaxation of LuTa3Se2Br26 on the coarser k-mesh, printed by the script:
step   energy/eV  volume/Å³  force/(eV/Å)  pressure/GPa  cycles
   1  -585.19103   1055.847        0.4561         0.819      10
   2  -585.20634   1077.104        0.4501         0.607      12
   3  -585.26719   1078.314        0.0818         0.034      12
   4   -585.2686   1078.687        0.0183         0.006      12

VASP's OSZICAR for LuTa3Se2Br26, on the final 3×3×2 k-mesh:
       N       E                     dE             d eps       ncg     rms          rms(c)
DAV:   1    -0.585478741863E+03   -0.58548E+03   -0.63722E+00  3590   0.105E+01    0.675E+01
DAV:   2    -0.585265088978E+03    0.21365E+00   -0.53295E-01  4776   0.348E+00    0.397E+01
DAV:   3    -0.585351967392E+03   -0.86878E-01   -0.19019E-01  3986   0.169E+00    0.619E+00
DAV:   4    -0.585267042921E+03    0.84924E-01   -0.70546E-02  3848   0.105E+00    0.897E-01
DAV:   5    -0.585271626817E+03   -0.45839E-02   -0.27468E-02  4522   0.666E-01    0.544E-01
DAV:   6    -0.585271851624E+03   -0.22481E-03   -0.28598E-03  3888   0.128E-01    0.156E-01
DAV:   7    -0.585271847515E+03    0.41087E-05   -0.19791E-04  4800   0.486E-02    0.583E-02
DAV:   8    -0.585271845728E+03    0.17874E-05   -0.30073E-05  3216   0.191E-02
   1 F= -.58527185E+03 E0= -.58527185E+03  d E =-.315739E-30

TaBr5, as DFT relaxed it:
P-1; a 6.510, b 7.103, c 9.648, α 109.0, β 90.9, γ 116.2
Ta 2i 0.106 0.220 0.722
Br 2i 0.877 0.383 0.648
Br 2i 0.246 0.186 0.455
Br 2i 0.548 0.417 0.166
Br 2i 0.691 0.993 0.252
Br 2i 0.075 0.814 0.065
Ta has 6 Br at 2.42–2.71 Å.

The relaxation of TaBr5 on the coarser k-mesh, printed by the script:
step   energy/eV  volume/Å³  force/(eV/Å)  pressure/GPa  cycles
   1  -244.66267     400.85        0.0355        -0.588      10
   2  -244.69156    392.884        0.0383        -0.459      12
   3  -244.73139    375.964        0.0213        -0.085      12
   4  -244.73321    370.464        0.0067          0.06      10
   5  -244.73344    371.852        0.0019          0.01      14

VASP's OSZICAR for TaBr5, on the final 4×4×3 k-mesh:
       N       E                     dE             d eps       ncg     rms          rms(c)
DAV:   1    -0.245703773845E+03   -0.24570E+03   -0.32016E+00  3607   0.111E+01    0.554E+01
DAV:   2    -0.244728628163E+03    0.97515E+00   -0.12679E+00  3411   0.610E+00    0.308E+01
DAV:   3    -0.244905030058E+03   -0.17640E+00   -0.23099E-01  3518   0.338E+00    0.869E+00
DAV:   4    -0.244724221397E+03    0.18081E+00   -0.12327E-01  3922   0.213E+00    0.817E-01
DAV:   5    -0.244736661829E+03   -0.12440E-01   -0.41337E-02  3831   0.721E-01    0.787E-01
DAV:   6    -0.244736641311E+03    0.20518E-04   -0.19185E-03  4230   0.141E-01    0.471E-01
DAV:   7    -0.244736635683E+03    0.56278E-05   -0.43287E-04  4055   0.102E-01    0.476E-01
DAV:   8    -0.244736612742E+03    0.22941E-04   -0.14121E-04  3863   0.497E-02    0.132E-01
DAV:   9    -0.244736613015E+03   -0.27291E-06   -0.15482E-05  3832   0.166E-02
   1 F= -.24473661E+03 E0= -.24473661E+03  d E =-.121906E-14

The lowest states of the two searches for LuTa2SeBr17, in the potential:
group  atoms  Å³/atom  meV/atom
P1        21    32.28       0.0
P1        21    32.49       2.5
P1        21    32.30       3.8
P1        21    32.33       4.4
P1        21    32.22       5.2
P1        21    31.90       7.6
P1        21    32.43       8.3
P1        42    32.63       8.9
P1        42    32.18       9.2
P1        42    32.39      11.1
P1        42    32.21      12.2
P1        21    32.70      14.3

The lowest of them:
P1; a 6.502, b 10.358, c 11.152, α 111.6, β 90.2, γ 102.9
Lu 0.202 0.677 0.946
Ta 0.890 0.305 0.656
Ta 0.210 0.683 0.319
Se 0.333 0.067 0.082
Br 0.080 0.837 0.507
Br 0.554 0.850 0.345
Br 0.338 0.537 0.412
Br 0.806 0.485 0.884
Br 0.530 0.166 0.622
Br 0.809 0.477 0.569
Br 0.285 0.481 0.722
Br 0.018 0.168 0.458
Br 0.014 0.181 0.782
Br 0.858 0.518 0.239
Br 0.324 0.532 0.087
Br 0.070 0.826 0.182
Br 0.528 0.184 0.963
Br 0.585 0.855 0.008
Br 0.063 0.191 0.128
Br 0.537 0.196 0.282
Br 0.081 0.850 0.847
Lu has 6 Br at 2.66–2.79 Å; Ta has 6 Br at 2.40–2.77 Å; Se has 3 Br at 2.31–2.35 Å.

The lowest states of the two searches for LuTa3Se2Br26, in the potential:
group  atoms  Å³/atom  meV/atom
P1        32    32.99       0.0
P1        64    33.09       0.6
P1        32    33.56       1.7
P1        64    33.31       2.9
P1        64    32.88       3.8
P1        64    33.78       5.3
P1        64    33.62      10.1
P1        64    33.53      10.3
P1        64    33.58      11.7
P1        64    33.86      12.0
P1        64    33.88      14.2
P1        64    33.67      14.6

The lowest of them:
P1; a 9.506, b 9.532, c 13.093, α 88.4, β 68.9, γ 73.2
Lu 0.295 0.117 0.841
Ta 0.738 0.262 0.397
Ta 0.655 0.726 0.183
Ta 0.144 0.884 0.714
Se 0.421 0.351 0.971
Se 0.896 0.522 0.524
Br 0.491 0.916 0.337
Br 0.600 0.058 0.800
Br 0.219 0.163 0.056
Br 0.249 0.398 0.804
Br 0.211 0.546 0.078
Br 0.346 0.037 0.625
Br 0.543 0.258 0.094
Br 0.840 0.511 0.058
Br 0.887 0.802 0.181
Br 0.726 0.730 0.641
Br 0.725 0.549 0.360
Br 0.023 0.243 0.371
Br 0.817 0.200 0.203
Br 0.764 0.013 0.447
Br 0.442 0.610 0.234
Br 0.005 0.995 0.598
Br 0.587 0.867 0.045
Br 0.990 0.125 0.854
Br 0.596 0.484 0.880
Br 0.302 0.820 0.848
Br 0.086 0.627 0.413
Br 0.027 0.415 0.640
Br 0.456 0.328 0.431
Br 0.962 0.762 0.825
Br 0.328 0.676 0.590
Br 0.666 0.357 0.597
Lu has 6 Br at 2.64–2.82 Å; Ta has 5 or 6 Br at 2.38–2.74 Å; Se has 3 Br at 2.32–2.35 Å.

The lowest states of the two searches for Lu2Ta3SeBr25, in the potential:
group  atoms  Å³/atom  meV/atom
P1        62    33.28       0.0
P1        62    32.70       3.3
P1        62    32.80       4.2
P1        62    33.35       4.4
P1        62    33.55       5.3
P1        62    33.17       5.6
P1        62    34.41      14.1
P1        62    34.29      17.5
P1        62    34.12      18.0
P1        62    34.70      18.8
P1        62    34.72      18.9
P1        62    34.71      19.2

The lowest of them:
P1; a 6.840, b 15.291, c 20.947, α 70.6, β 87.2, γ 89.4
Lu 0.433 0.201 0.843
Lu 0.200 0.446 0.168
Lu 0.933 0.335 0.840
Lu 0.704 0.316 0.162
Ta 0.907 0.598 0.847
Ta 0.697 0.053 0.155
Ta 0.178 0.638 0.509
Ta 0.596 0.310 0.503
Ta 0.398 0.927 0.862
Ta 0.190 0.712 0.169
Se 0.676 0.833 0.455
Se 0.083 0.078 0.611
Br 0.782 0.001 0.630
Br 0.433 0.615 0.431
Br 0.329 0.544 0.245
Br 0.263 0.040 0.930
Br 0.128 0.251 0.759
Br 0.332 0.780 0.244
Br 0.547 0.850 0.789
Br 0.869 0.393 0.248
Br 0.752 0.175 0.920
Br 0.378 0.291 0.247
Br 0.826 0.144 0.236
Br 0.077 0.506 0.766
Br 0.180 0.093 0.365
Br 0.515 0.897 0.528
Br 0.495 0.722 0.099
Br 0.580 0.084 0.779
Br 0.533 0.476 0.084
Br 0.684 0.907 0.932
Br 0.000 0.747 0.557
Br 0.929 0.962 0.405
Br 0.622 0.610 0.777
Br 0.379 0.043 0.218
Br 0.276 0.939 0.646
Br 0.977 0.702 0.409
Br 0.912 0.255 0.576
Br 0.295 0.359 0.445
Br 0.886 0.662 0.239
Br 0.109 0.984 0.794
Br 0.221 0.797 0.939
Br 0.047 0.848 0.091
Br 0.245 0.291 0.921
Br 0.043 0.363 0.085
Br 0.622 0.356 0.760
Br 0.049 0.613 0.094
Br 0.564 0.985 0.078
Br 0.740 0.657 0.928
Br 0.549 0.410 0.575
Br 0.663 0.190 0.451
Br 0.199 0.550 0.913
Br 0.003 0.103 0.087
Br 0.430 0.638 0.589
Br 0.799 0.430 0.419
Br 0.033 0.492 0.562
Br 0.138 0.095 0.494
Br 0.760 0.428 0.919
Br 0.566 0.224 0.082
Br 0.055 0.739 0.771
Br 0.834 0.916 0.234
Br 0.455 0.876 0.371
Br 0.424 0.188 0.606
Lu has 6 Br at 2.71–2.75 Å; Ta has 5 or 6 Br at 2.34–2.74 Å; Se has 3 Br at 2.30–2.54 Å; Br–Br contacts of 2.55–2.71 Å.

The lowest states of the two searches for LuTaSeBr12, in the potential:
group  atoms  Å³/atom  meV/atom
P1        15    30.54       0.0
P1        15    30.55       0.0
P1        30    30.55       1.3
P1        15    30.77       1.8
P1        15    30.54       1.9
P1        30    30.76       2.9
P1        30    30.78       4.0
P1        15    30.81       4.0
P1        15    30.82       4.0
Pnc2      30    30.78       4.2
Cm        15    31.34       6.9
P1        15    31.27       9.9

The lowest of them:
P1; a 6.567, b 7.218, c 9.722, α 83.8, β 89.9, γ 89.5
Lu 0.998 0.158 0.070
Ta 0.002 0.513 0.720
Se 0.500 0.966 0.270
Br 0.162 0.810 0.669
Br 0.837 0.174 0.812
Br 0.819 0.819 0.167
Br 0.181 0.158 0.330
Br 0.649 0.985 0.489
Br 0.847 0.483 0.499
Br 0.331 0.973 0.001
Br 0.155 0.496 0.980
Br 0.348 0.674 0.329
Br 0.671 0.316 0.174
Br 0.695 0.643 0.819
Br 0.307 0.331 0.671
Lu has 6 Br at 2.67–2.80 Å; Ta has 6 Br at 2.40–2.75 Å; Se has 5 Br at 2.36–2.83 Å (and the next at 2.84).

The lowest states of the two searches for LuTa2Se2Br21, in the potential:
group  atoms  Å³/atom  meV/atom
P1        26    32.74       0.0
P1        26    31.18       1.1
P1        52    31.90       2.8
P1        26    31.79       4.7
P1        26    31.38       5.2
P1        52    33.90       5.3
P1        26    31.60       5.8
P1        26    31.64       6.5
P1        26    31.65       6.6
P1        52    32.05       6.7
P1        52    33.01       7.4
P1        52    33.81       8.6

The lowest of them:
P1; a 9.951, b 10.267, c 10.713, α 117.4, β 95.4, γ 112.1
Lu 0.695 0.374 0.059
Ta 0.478 0.949 0.417
Ta 0.830 0.625 0.475
Se 0.327 0.686 0.989
Se 0.968 0.143 0.169
Br 0.161 0.205 0.066
Br 0.117 0.227 0.398
Br 0.887 0.858 0.047
Br 0.401 0.251 0.917
Br 0.729 0.102 0.930
Br 0.790 0.502 0.899
Br 0.050 0.898 0.632
Br 0.662 0.700 0.607
Br 0.894 0.489 0.585
Br 0.108 0.425 0.853
Br 0.478 0.604 0.850
Br 0.267 0.821 0.885
Br 0.787 0.712 0.290
Br 0.582 0.348 0.279
Br 0.973 0.503 0.286
Br 0.415 0.645 0.243
Br 0.597 0.991 0.221
Br 0.218 0.851 0.235
Br 0.480 0.218 0.542
Br 0.377 0.863 0.579
Br 0.744 0.061 0.558
Lu has 6 Br at 2.64–2.89 Å; Ta has 6 Br at 2.41–2.69 Å; Se has 3 Br at 2.33–2.34 Å.

The lowest states of the two searches for Lu2Ta2SeBr20, in the potential:
group  atoms  Å³/atom  meV/atom
P1        25    31.56       0.0
P1        25    32.12       0.1
P1        25    32.29       1.1
P1        50    31.82       1.4
P1        50    32.05       3.6
P1        50    32.44       7.9
P-1       50    31.95      22.6
P-1       50    31.98      22.9
P1        50    31.99      26.9
P1        50    31.81      29.9
P1        50    31.88      30.5
P1        50    31.93      32.3

The lowest of them:
P1; a 6.631, b 7.595, c 16.689, α 90.5, β 100.2, γ 107.1
Lu 0.587 0.890 0.550
Lu 0.985 0.727 0.439
Ta 0.779 0.398 0.230
Ta 0.784 0.211 0.762
Se 0.565 0.653 0.021
Br 0.491 0.879 0.702
Br 0.498 0.340 0.699
Br 0.058 0.262 0.286
Br 0.075 0.728 0.285
Br 0.695 0.914 0.398
Br 0.873 0.700 0.589
Br 0.282 0.557 0.501
Br 0.880 0.215 0.608
Br 0.642 0.660 0.891
Br 0.885 0.943 0.069
Br 0.308 0.808 0.007
Br 0.893 0.441 0.099
Br 0.532 0.594 0.200
Br 0.664 0.166 0.889
Br 0.036 0.029 0.792
Br 0.290 0.339 0.992
Br 0.685 0.400 0.380
Br 0.494 0.115 0.196
Br 0.287 0.057 0.486
Br 0.053 0.506 0.792
Lu has 6 Br at 2.70–2.74 Å; Ta has 6 Br at 2.39–2.75 Å; Se has 4 Br at 2.32–2.57 Å.
